# Searches of neighbouring compositions: Rb3Sb5Br28

DFT here is VASP in r²SCAN+rVV10. “The potential” is a learned interatomic potential.

RbSb2Br11, as DFT relaxed it:
P1; a 7.141, b 7.292, c 10.956, α 104.0, β 94.6, γ 117.2
Rb 0.662 0.441 0.167
Sb 0.918 0.700 0.584
Sb 0.955 0.987 0.995
Br 0.220 0.750 0.468
Br 0.663 0.296 0.450
Br 0.757 0.848 0.443
Br 0.157 0.481 0.736
Br 0.165 0.963 0.189
Br 0.631 0.900 0.103
Br 0.120 0.398 0.109
Br 0.278 0.073 0.883
Br 0.810 0.573 0.885
Br 0.735 0.998 0.802
Br 0.349 0.375 0.599
Rb has 10 Br at 3.45–3.79 Å; Sb has 3 or 6 Br at 2.52–2.61 Å; Br–Br contacts of 2.34 Å.

The relaxation of RbSb2Br11 on the coarser k-mesh, printed by the script:
step   energy/eV  volume/Å³  force/(eV/Å)  pressure/GPa  cycles
   1  -219.86611    475.402        0.3846          0.95      15
   2  -219.86347    484.972        0.3899         0.718      25
   3  -219.91735    478.263        0.1556         0.367      14
   4  -219.91291    481.921        0.1387        -0.218      33
   5  -219.92836    481.001        0.0545        -0.021      16
   6  -219.92916    480.145        0.0227         0.002      17
   7  -219.92957    479.954        0.0129         0.017      16

VASP's OSZICAR for RbSb2Br11, on the final 4×4×3 k-mesh:
       N       E                     dE             d eps       ncg     rms          rms(c)
DAV:   1    -0.220077511021E+03   -0.22008E+03   -0.43638E+00  7240   0.184E+01    0.275E+01
DAV:   2    -0.219993228212E+03    0.84283E-01   -0.86461E-01  6624   0.657E+00    0.173E+01
DAV:   3    -0.219935920217E+03    0.57308E-01   -0.40291E-01  7184   0.518E+00    0.724E+00
DAV:   4    -0.219934746565E+03    0.11737E-02   -0.14670E-01  6504   0.258E+00    0.730E-01
DAV:   5    -0.219932582235E+03    0.21643E-02   -0.24543E-02  7200   0.965E-01    0.481E-01
DAV:   6    -0.219931578025E+03    0.10042E-02   -0.51353E-03  7696   0.459E-01    0.787E-01
DAV:   7    -0.219931811689E+03   -0.23366E-03   -0.19935E-03  7024   0.195E-01    0.897E-01
DAV:   8    -0.219931541009E+03    0.27068E-03   -0.51079E-04  7480   0.160E-01    0.525E-01
DAV:   9    -0.219931542615E+03   -0.16061E-05   -0.39920E-04  5912   0.716E-02    0.291E-01
DAV:  10    -0.219931550887E+03   -0.82723E-05   -0.56860E-05  5408   0.625E-02    0.820E-03
DAV:  11    -0.219931552602E+03   -0.17143E-05   -0.12961E-05  3320   0.386E-02
   1 F= -.21993155E+03 E0= -.21993155E+03  d E =-.531304E-33

RbSb3Br16, as DFT relaxed it:
P-1; a 7.403, b 8.616, c 11.299, α 74.2, β 88.1, γ 83.5
Rb 1f 0.500 0.000 0.500
Sb 2i 0.399 0.284 0.936
Sb 1h 0.500 0.500 0.500
Br 2i 0.929 0.798 0.623
Br 2i 0.754 0.487 0.980
Br 2i 0.095 0.189 0.904
Br 2i 0.049 0.940 0.746
Br 2i 0.773 0.668 0.429
Br 2i 0.285 0.732 0.366
Br 2i 0.437 0.622 0.686
Br 2i 0.461 0.079 0.146
Rb has 10 Br at 3.44–3.88 Å; Sb has 3 or 6 Br at 2.55–2.60 Å; Br–Br contacts of 2.34 Å.

The relaxation of RbSb3Br16 on the coarser k-mesh, printed by the script:
step   energy/eV  volume/Å³  force/(eV/Å)  pressure/GPa  cycles
   1  -313.00026    683.124        0.4213         0.908      10
   2  -312.99805    696.876        0.4171          0.68      19
   3  -313.08476    689.057        0.1238         0.227      15
   4  -313.08065    692.148        0.1247        -0.161      14
   5  -313.09449    690.721        0.0442        -0.047      12
   6  -313.09689    689.629         0.043        -0.017      14
   7  -313.09851    688.857        0.0208         0.028      15
   8  -313.09847    689.067        0.0123         0.032      15

VASP's OSZICAR for RbSb3Br16, on the final 3×3×2 k-mesh:
       N       E                     dE             d eps       ncg     rms          rms(c)
DAV:   1    -0.313116718533E+03   -0.31312E+03   -0.38527E+00  3568   0.135E+01    0.278E+01
DAV:   2    -0.313108785832E+03    0.79327E-02   -0.38586E-01  3984   0.734E+00    0.194E+01
DAV:   3    -0.313112581277E+03   -0.37954E-02   -0.22072E-01  4016   0.398E+00    0.186E+01
DAV:   4    -0.313098139466E+03    0.14442E-01   -0.11420E-01  3712   0.240E+00    0.974E-01
DAV:   5    -0.313100650860E+03   -0.25114E-02   -0.26454E-02  4232   0.768E-01    0.416E+00
DAV:   6    -0.313100703324E+03   -0.52464E-04   -0.87694E-03  4104   0.505E-01    0.312E+00
DAV:   7    -0.313100869856E+03   -0.16653E-03   -0.57446E-03  4176   0.220E-01    0.610E+00
DAV:   8    -0.313100401051E+03    0.46880E-03   -0.82398E-04  3944   0.108E-01    0.529E+00
DAV:   9    -0.313099703201E+03    0.69785E-03   -0.39321E-03  3984   0.165E-01    0.182E-01
DAV:  10    -0.313099801718E+03   -0.98516E-04   -0.10043E-03  3704   0.866E-02    0.122E-01
DAV:  11    -0.313099814490E+03   -0.12773E-04   -0.13869E-04  1944   0.421E-02    0.342E-02
DAV:  12    -0.313099818004E+03   -0.35141E-05   -0.64046E-05  2560   0.426E-02    0.142E-01
DAV:  13    -0.313099821052E+03   -0.30479E-05   -0.23379E-05  1856   0.551E-02
   1 F= -.31309982E+03 E0= -.31309982E+03  d E =-.598028E-24

RbSb4Br21, as DFT relaxed it:
P1; a 9.509, b 10.359, c 10.980, α 105.0, β 99.2, γ 115.4
Rb 0.066 0.092 0.955
Sb 0.310 0.571 0.917
Sb 0.960 0.041 0.403
Sb 0.798 0.550 0.518
Sb 0.600 0.082 0.044
Br 0.055 0.640 0.253
Br 0.469 0.909 0.554
Br 0.417 0.474 0.604
Br 0.315 0.937 0.870
Br 0.734 0.231 0.906
Br 0.547 0.298 0.164
Br 0.893 0.214 0.215
Br 0.658 0.865 0.923
Br 0.478 0.933 0.189
Br 0.754 0.772 0.248
Br 0.881 0.681 0.771
Br 0.283 0.481 0.110
Br 0.484 0.443 0.860
Br 0.079 0.581 0.519
Br 0.188 0.066 0.304
Br 0.065 0.958 0.590
Br 0.380 0.500 0.396
Br 0.011 0.655 0.043
Br 0.046 0.341 0.753
Br 0.675 0.282 0.518
Br 0.725 0.927 0.592
Rb has 10 Br at 3.40–4.06 Å; Sb has 3 or 6 Br at 2.50–2.64 Å; Br–Br contacts of 2.32–2.36 Å.

The relaxation of RbSb4Br21 on the coarser k-mesh, printed by the script:
step   energy/eV  volume/Å³  force/(eV/Å)  pressure/GPa  cycles
   1  -405.81056    889.769        0.4703         0.855      19
   2   -405.8086    907.681        0.4624          0.65      20
   3   -405.9004    893.583        0.2725         0.509      19
   4  -405.92854    899.409         0.137        -0.047      14
   5  -405.93248    899.375        0.0791        -0.033      17
   6  -405.93513    897.478        0.0572         0.043      23
   7  -405.93635    897.557        0.0311         0.029      13

VASP's OSZICAR for RbSb4Br21, on the final 3×3×3 k-mesh:
       N       E                     dE             d eps       ncg     rms          rms(c)
DAV:   1    -0.406077888898E+03   -0.40608E+03   -0.61122E+00  7008   0.168E+01    0.526E+01
DAV:   2    -0.405957783482E+03    0.12011E+00   -0.88939E-01  7432   0.915E+00    0.320E+01
DAV:   3    -0.405956922789E+03    0.86069E-03   -0.37711E-01  7384   0.427E+00    0.345E+00
DAV:   4    -0.405941758407E+03    0.15164E-01   -0.11253E-01  7096   0.296E+00    0.151E+00
DAV:   5    -0.405942452687E+03   -0.69428E-03   -0.25272E-02  7688   0.761E-01    0.306E+00
DAV:   6    -0.405942702034E+03   -0.24935E-03   -0.74813E-03  7592   0.399E-01    0.217E+00
DAV:   7    -0.405942523204E+03    0.17883E-03   -0.19202E-03  7328   0.223E-01    0.811E-01
DAV:   8    -0.405942555810E+03   -0.32606E-04   -0.39992E-04  6272   0.114E-01    0.745E-02
DAV:   9    -0.405942573942E+03   -0.18132E-04   -0.22575E-04  6632   0.620E-02    0.356E-02
DAV:  10    -0.405942581003E+03   -0.70615E-05   -0.49138E-05  4264   0.384E-02
   1 F= -.40594258E+03 E0= -.40594258E+03  d E =-.533500E-11

Rb2Sb3Br17, as DFT relaxed it:
P1; a 7.661, b 9.897, c 10.717, α 80.7, β 70.5, γ 82.9
Rb 0.080 0.581 0.719
Rb 0.898 0.351 0.184
Sb 0.504 0.501 0.946
Sb 0.208 0.045 0.485
Sb 0.607 0.181 0.621
Br 0.896 0.972 0.021
Br 0.312 0.025 0.741
Br 0.672 0.065 0.410
Br 0.214 0.671 0.994
Br 0.787 0.319 0.892
Br 0.702 0.663 0.998
Br 0.311 0.324 0.899
Br 0.358 0.785 0.460
Br 0.571 0.006 0.117
Br 0.963 0.301 0.497
Br 0.076 0.695 0.385
Br 0.172 0.049 0.245
Br 0.912 0.935 0.652
Br 0.815 0.651 0.329
Br 0.430 0.380 0.513
Br 0.406 0.396 0.193
Br 0.606 0.602 0.699
Rb has 10 or 11 Br at 3.41–4.13 Å; Sb has 4 to 6 Br at 2.57–3.08 Å; Br–Br contacts of 2.36–2.38 Å.

The relaxation of Rb2Sb3Br17 on the coarser k-mesh, printed by the script:
step   energy/eV  volume/Å³  force/(eV/Å)  pressure/GPa  cycles
   1  -346.00223     750.09        0.4448         0.919      11
   2   -346.0005    765.186        0.4416         0.689      20
   3  -346.09774    753.567        0.2091         0.384      18
   4  -346.10103    758.531        0.1705        -0.164      16
   5  -346.11948    756.988        0.0514        -0.065      20
   6  -346.12081    753.542        0.0679         0.085      26
   7  -346.12332    753.841        0.0234         0.028      18

VASP's OSZICAR for Rb2Sb3Br17, on the final 3×3×3 k-mesh:
       N       E                     dE             d eps       ncg     rms          rms(c)
DAV:   1    -0.346228135486E+03   -0.34623E+03   -0.54336E+00  5904   0.140E+01    0.469E+01
DAV:   2    -0.346205760303E+03    0.22375E-01   -0.10923E+00  5976   0.673E+00    0.316E+01
DAV:   3    -0.346143052276E+03    0.62708E-01   -0.44112E-01  6080   0.487E+00    0.177E+01
DAV:   4    -0.346140084249E+03    0.29680E-02   -0.20815E-01  5536   0.214E+00    0.215E+00
DAV:   5    -0.346138617020E+03    0.14672E-02   -0.33550E-02  6424   0.133E+00    0.424E-01
DAV:   6    -0.346138277792E+03    0.33923E-03   -0.89061E-03  6472   0.373E-01    0.173E+00
DAV:   7    -0.346137425740E+03    0.85205E-03   -0.33130E-03  6136   0.378E-01    0.148E+00
DAV:   8    -0.346137509103E+03   -0.83363E-04   -0.13885E-03  5896   0.150E-01    0.152E-01
DAV:   9    -0.346137563973E+03   -0.54870E-04   -0.34957E-04  6192   0.104E-01    0.381E-01
DAV:  10    -0.346137555026E+03    0.89476E-05   -0.12348E-04  5472   0.596E-02    0.979E-02
DAV:  11    -0.346137557368E+03   -0.23418E-05   -0.50274E-05  4088   0.460E-02
   1 F= -.34613756E+03 E0= -.34613756E+03  d E =-.229467E-22

Rb2SbBr6, as DFT relaxed it:
I41/a (origin choice 1); a 10.638, b 10.638, c 21.235, α 90.0, β 90.0, γ 90.0
Rb 16f 0.251 0.250 0.625
Sb 4b 0.500 0.000 0.250
Sb 4a 0.000 0.500 0.250
Br 16f 0.496 0.252 0.250
Br 16f 0.248 0.496 0.500
Br 8e 0.000 0.500 0.624
Br 8e 0.500 0.500 0.626
Rb has 12 Br at 3.73–3.80 Å; Sb has 6 Br at 2.68 Å.

The relaxation of Rb2SbBr6 on the coarser k-mesh, printed by the script:
step   energy/eV  volume/Å³  force/(eV/Å)  pressure/GPa  cycles
   1  -586.97192   1239.893         0.448         0.537      14
   2  -587.03699    1215.26        0.4485         0.808      17
   3  -587.28203   1196.423        0.2062         0.447      23
   4  -587.33314   1197.858        0.0433          0.01      16
   5  -587.33758    1200.12        0.0552        -0.047       5
   6  -587.34107   1201.607        0.0065         0.001      21

VASP's OSZICAR for Rb2SbBr6, on the final 4×4×3 k-mesh:
       N       E                     dE             d eps       ncg     rms          rms(c)
DAV:   1    -0.587426310427E+03   -0.58743E+03   -0.66736E+00 13456   0.126E+01    0.364E+01
DAV:   2    -0.587395134881E+03    0.31176E-01   -0.74860E-01 14872   0.638E+00    0.244E+01
DAV:   3    -0.587427972482E+03   -0.32838E-01   -0.40709E-01 15104   0.366E+00    0.153E+01
DAV:   4    -0.587410654811E+03    0.17318E-01   -0.17747E-01 15088   0.253E+00    0.991E-01
DAV:   5    -0.587415076858E+03   -0.44220E-02   -0.37265E-02 15328   0.819E-01    0.198E+00
DAV:   6    -0.587416353177E+03   -0.12763E-02   -0.13910E-02 15320   0.481E-01    0.180E+00
DAV:   7    -0.587416549439E+03   -0.19626E-03   -0.46284E-03 15264   0.275E-01    0.204E-01
DAV:   8    -0.587416716745E+03   -0.16731E-03   -0.15241E-03 15064   0.156E-01    0.196E-01
DAV:   9    -0.587416763724E+03   -0.46979E-04   -0.50291E-04 12144   0.918E-02    0.150E-01
DAV:  10    -0.587416787485E+03   -0.23761E-04   -0.18953E-04  8968   0.668E-02    0.212E-02
DAV:  11    -0.587416801729E+03   -0.14244E-04   -0.79213E-05  6904   0.558E-02    0.187E-02
DAV:  12    -0.587416805269E+03   -0.35396E-05   -0.36246E-05  6072   0.506E-02
   1 F= -.58741681E+03 E0= -.58738778E+03  d E =-.580435E-01

The lowest states of the two searches for Rb2Sb3Br17, in the potential:
group  atoms  Å³/atom  meV/atom
P1        22    34.09       0.0
P1        44    34.41       0.7
P1        44    34.14       1.9
P1        44    35.80       3.5
P1        44    34.53       3.7
P1        44    35.67       5.3
P1        44    35.23       6.1
P1        44    35.08       6.8
P1        44    35.27       6.9
P1        44    34.93       7.2
P1        44    35.83       7.9
P1        44    35.04       8.1

The lowest of them:
P1; a 7.579, b 9.919, c 10.703, α 79.6, β 71.7, γ 83.6
Rb 0.079 0.584 0.718
Rb 0.914 0.353 0.183
Sb 0.507 0.495 0.948
Sb 0.203 0.041 0.487
Sb 0.605 0.186 0.620
Br 0.909 0.973 0.010
Br 0.315 0.022 0.743
Br 0.659 0.082 0.409
Br 0.218 0.658 0.996
Br 0.790 0.323 0.895
Br 0.705 0.659 0.995
Br 0.315 0.319 0.904
Br 0.360 0.794 0.469
Br 0.592 0.999 0.111
Br 0.952 0.308 0.498
Br 0.066 0.692 0.377
Br 0.163 0.049 0.253
Br 0.905 0.930 0.645
Br 0.809 0.656 0.318
Br 0.416 0.383 0.522
Br 0.420 0.389 0.192
Br 0.598 0.601 0.705
Rb has 10 Br at 3.38–3.92 Å; Sb has 4 to 6 Br at 2.53–3.09 Å; Br–Br contacts of 2.31 Å.

The lowest states of the two searches for RbSb2Br11, in the potential:
group  atoms  Å³/atom  meV/atom
P1        14    33.96       0.0
P1        14    33.81       0.6
P-1       56    33.60       3.9
P-1       28    33.68       4.0
P1        28    34.57       4.3
P1        14    34.67       4.5
P1        14    33.90       4.8
P1        42    34.16       7.4
P1        14    34.28       8.6
P-1       28    33.19      10.1
P-1       28    32.88      10.9
P1        28    34.33      11.6

The lowest of them:
P1; a 7.126, b 7.274, c 10.945, α 103.6, β 95.4, γ 117.5
Rb 0.665 0.441 0.164
Sb 0.913 0.696 0.582
Sb 0.953 0.986 0.994
Br 0.226 0.764 0.478
Br 0.676 0.297 0.444
Br 0.751 0.839 0.439
Br 0.167 0.483 0.741
Br 0.165 0.967 0.188
Br 0.635 0.904 0.102
Br 0.121 0.396 0.105
Br 0.272 0.069 0.885
Br 0.804 0.576 0.887
Br 0.734 0.998 0.803
Br 0.337 0.366 0.600
Rb has 10 Br at 3.43–3.76 Å; Sb has 3 or 6 Br at 2.50–2.57 Å; Br–Br contacts of 2.30 Å.

The lowest states of the two searches for RbSbBr6, in the potential:
group  atoms  Å³/atom  meV/atom
C2/c      16    31.76       0.0
C2/c      16    31.78       0.0
P1        32    31.95       5.3
P-1       16    32.12      10.0
P-1       16    32.13      10.0
P-1       16    32.12      10.0
P1        16    32.11      10.0
P-1       16    34.30      11.1
P-1       16    34.25      11.1
P-1       32    34.81      13.5
P-1       32    34.21      13.8
P-1       32    34.71      14.4

The lowest of them:
P-1; a 6.579, b 7.078, c 12.532, α 80.7, β 90.0, γ 62.3
Rb 2i 0.913 0.500 0.250
Sb 1a 0.000 0.000 0.000
Sb 1f 0.500 0.000 0.500
Br 2i 0.621 0.087 0.671
Br 2i 0.533 0.648 0.611
Br 2i 0.215 0.207 0.035
Br 2i 0.792 0.087 0.171
Br 2i 0.318 0.649 0.111
Br 2i 0.921 0.794 0.464
Rb has 12 Br at 3.64–3.88 Å; Sb has 6 Br at 2.54–2.56 Å.

The lowest states of the two searches for Rb3Sb4Br23, in the potential:
group  atoms  Å³/atom  meV/atom
P1        60    35.61       0.0
P1        60    34.54       2.8
P1        60    34.50       3.3
P1        60    35.36       3.5
P1        60    35.27       4.7
P1        60    35.70       6.1
P1        60    35.14      26.7
P1        60    35.32      27.3
P1        30    35.59      27.4
P1        60    35.66      27.7
P1        60    35.81      27.8
P1        60    34.97      28.1

The lowest of them:
P1; a 12.892, b 14.006, c 14.259, α 112.5, β 104.9, γ 103.4
Rb 0.337 0.286 0.047
Rb 0.275 0.317 0.552
Rb 0.157 0.847 0.635
Rb 0.742 0.651 0.256
Rb 0.677 0.708 0.761
Rb 0.823 0.137 0.215
Sb 0.003 0.984 0.403
Sb 0.515 0.480 0.901
Sb 0.474 0.932 0.236
Sb 0.048 0.598 0.967
Sb 0.974 0.024 0.896
Sb 0.001 0.489 0.414
Sb 0.480 0.977 0.933
Sb 0.500 0.491 0.406
Br 0.785 0.984 0.752
Br 0.031 0.803 0.306
Br 0.710 0.639 0.986
Br 0.354 0.844 0.497
Br 0.151 0.580 0.610
Br 0.362 0.291 0.325
Br 0.866 0.941 0.992
Br 0.092 0.345 0.347
Br 0.361 0.522 0.269
Br 0.468 0.838 0.749
Br 0.908 0.905 0.507
Br 0.557 0.375 0.736
Br 0.219 0.661 0.143
Br 0.339 0.993 0.322
Br 0.130 0.613 0.366
Br 0.964 0.829 0.773
Br 0.378 0.074 0.841
Br 0.597 0.423 0.273
Br 0.289 0.844 0.902
Br 0.984 0.216 0.020
Br 0.642 0.691 0.489
Br 0.851 0.399 0.217
Br 0.404 0.561 0.539
Br 0.162 0.055 0.039
Br 0.868 0.363 0.458
Br 0.670 0.112 0.964
Br 0.423 0.577 0.804
Br 0.979 0.166 0.501
Br 0.503 0.013 0.599
Br 0.160 0.525 0.861
Br 0.649 0.105 0.372
Br 0.804 0.905 0.248
Br 0.926 0.476 0.015
Br 0.605 0.383 0.000
Br 0.883 0.537 0.789
Br 0.203 0.058 0.554
Br 0.316 0.323 0.815
Br 0.589 0.886 0.027
Br 0.088 0.107 0.806
Br 0.906 0.629 0.477
Br 0.640 0.461 0.544
Br 0.489 0.114 0.119
Br 0.090 0.064 0.295
Br 0.468 0.582 0.066
Br 0.058 0.789 0.031
Br 0.530 0.820 0.329
Rb has 9 to 11 Br at 3.35–4.09 Å; Sb has 3 to 6 Br at 2.45–2.58 Å; Br–Br contacts of 2.29 Å.

The lowest states of the two searches for RbSb3Br16, in the potential:
group  atoms  Å³/atom  meV/atom
P-1       20    34.16       0.0
P1        20    34.26       1.3
P1        40    34.33       2.2
P1        40    34.34       2.3
P1        20    34.09       3.6
P1        20    34.10       3.6
P-1       20    33.15       4.4
P1        20    34.41       5.9
P1        20    34.45       6.0
P1        20    34.32       8.2
P1        20    34.77       8.3
P1        40    33.91       9.3

The lowest of them:
P-1; a 7.405, b 8.633, c 11.227, α 73.8, β 88.3, γ 82.5
Rb 1f 0.500 0.000 0.500
Sb 2i 0.394 0.283 0.936
Sb 1h 0.500 0.500 0.500
Br 2i 0.937 0.793 0.626
Br 2i 0.753 0.489 0.981
Br 2i 0.094 0.190 0.908
Br 2i 0.061 0.930 0.745
Br 2i 0.764 0.664 0.423
Br 2i 0.281 0.731 0.368
Br 2i 0.450 0.622 0.683
Br 2i 0.459 0.078 0.147
Rb has 10 Br at 3.40–3.84 Å; Sb has 3 or 6 Br at 2.52–2.56 Å; Br–Br contacts of 2.30 Å.

The lowest states of the two searches for RbSb4Br21, in the potential:
group  atoms  Å³/atom  meV/atom
P1        26    34.22       0.0
P1        26    34.83       0.1
P1        26    34.54       0.3
P1        52    35.44       0.8
P1        52    35.32       1.0
P1        52    35.39       1.1
P1        26    34.29       2.4
P1        52    35.05       2.6
P1        52    35.53       3.6
P1        52    35.51       4.2
P1        52    35.13       4.2
P1        52    35.72       4.4

The lowest of them:
P1; a 9.430, b 10.296, c 11.034, α 104.9, β 99.9, γ 114.9
Rb 0.078 0.098 0.973
Sb 0.310 0.562 0.905
Sb 0.962 0.039 0.408
Sb 0.803 0.550 0.515
Sb 0.601 0.083 0.045
Br 0.056 0.642 0.250
Br 0.461 0.917 0.553
Br 0.413 0.472 0.595
Br 0.317 0.936 0.870
Br 0.728 0.228 0.906
Br 0.542 0.295 0.159
Br 0.890 0.220 0.217
Br 0.664 0.870 0.931
Br 0.479 0.936 0.186
Br 0.752 0.772 0.253
Br 0.875 0.685 0.763
Br 0.288 0.491 0.105
Br 0.491 0.443 0.862
Br 0.083 0.579 0.528
Br 0.186 0.066 0.305
Br 0.076 0.954 0.584
Br 0.376 0.503 0.394
Br 0.004 0.657 0.044
Br 0.046 0.323 0.752
Br 0.677 0.285 0.517
Br 0.710 0.923 0.595
Rb has 9 Br at 3.42–4.08 Å; Sb has 3 or 6 Br at 2.49–2.59 Å; Br–Br contacts of 2.29–2.31 Å.
